# Local structure and the atoms' vibrations: Os5Pd3, polymorph S4

Os5Pd3 is treated as an alloy, with no charges.

Local structure and the atoms' vibrations of polymorph S4: near contacts, from the learned potential's harmonic phonons
| Pair | Contacts in the primitive cell | Mean length (Å) | Static variance (Å²) | Thermal σ² at 20 K (Å²) | At 300 K | Range of lengths (Å) | Range of σ² at 300 K |
| --- | --- | --- | --- | --- | --- | --- | --- |
| Pd–Pd | 33 | 2.750 | 0.0003 | 0.0019 | 0.0056 | 2.734 to 2.774 | 0.0046 to 0.0063 |
| Pd–Os | 6 | 2.735 | 0.0002 | 0.0015 | 0.0040 | 2.722 to 2.748 | 0.0039 to 0.0042 |
| Os–Os | 57 | 2.703 | 0.0012 | 0.0010 | 0.0027 | 2.634 to 2.734 | 0.0024 to 0.0041 |

The atoms' vibrations in S4, where β is the reduced partition function ratio for a nominal isotope one unit heavier than the element's mean mass
| Element | Kinetic energy at 300 K (meV) | Mean force constant (N/m) | 1000 ln β per mass unit at 300 K | At 600 K |
| --- | --- | --- | --- | --- |
| Pd | 40.69 | 163 | 0.69 | 0.17 |
| Os | 40.89 | 322 | 0.43 | 0.11 |

Limits and warnings
The motion is harmonic, so the peaks are symmetric. These values have no error bar of their own. In a shaken cell the potential's harmonic forces are 0.98 times r²SCAN+rVV10's, and σ² goes as the inverse square root of that ratio when cold and as its inverse when hot.

Wall time and hardware
The phonons, the pair distributions and the neutron spectra together, in the learned potential, for S4 (16 atoms in the cell): 35 s on one H100 and 20 CPU cores, both shared with up to five other calculations.
